# Phonons of S10 in DFT: Sr5Ge2Cl2

Calculated with VASP (r²SCAN+rVV10) and phonopy.

## The displacements

| Run | Atom | Displacement (Å) | Energy above the undisplaced cell (meV) | Restoring force over displacement (eV/Å²) | Electronic steps |
| --- | --- | --- | --- | --- | --- |
| 1 | Cl 1 | −0.0093 0.0000 −0.0177 | 0.70 | 3.065 | 12 |
| 2 | Cl 1 | −0.0129 −0.0153 −0.0000 | 0.42 | 2.012 | 12 |
| 3 | Cl 1 | −0.0129 0.0153 −0.0000 | 0.56 | 2.286 | 11 |
| 4 | Cl 3 | −0.0093 0.0000 −0.0177 | 0.72 | 3.531 | 11 |
| 5 | Cl 3 | −0.0129 −0.0153 −0.0000 | 0.34 | 1.476 | 11 |
| 6 | Cl 3 | −0.0129 0.0153 −0.0000 | 0.50 | 2.584 | 11 |
| 7 | Ge 9 | −0.0093 0.0000 −0.0177 | 0.82 | 4.318 | 11 |
| 8 | Ge 9 | −0.0129 −0.0153 −0.0000 | 0.82 | 4.768 | 11 |
| 9 | Ge 9 | −0.0129 0.0153 −0.0000 | 0.84 | 3.999 | 11 |
| 10 | Ge 13 | −0.0093 0.0000 −0.0177 | 0.66 | 4.055 | 12 |
| 11 | Ge 13 | −0.0129 −0.0153 −0.0000 | 0.78 | 3.913 | 11 |
| 12 | Ge 13 | −0.0129 0.0153 −0.0000 | 0.73 | 4.661 | 11 |
| 13 | Sr 17 | −0.0093 0.0000 −0.0177 | 0.90 | 4.199 | 12 |
| 14 | Sr 17 | −0.0129 −0.0153 −0.0000 | 0.90 | 3.913 | 11 |
| 15 | Sr 17 | −0.0129 0.0153 −0.0000 | 0.85 | 3.863 | 12 |
| 16 | Sr 21 | −0.0093 0.0000 −0.0177 | 0.87 | 3.823 | 12 |
| 17 | Sr 21 | −0.0129 −0.0153 −0.0000 | 0.69 | 3.838 | 11 |
| 18 | Sr 21 | −0.0129 0.0153 −0.0000 | 0.89 | 3.930 | 11 |
| 19 | Sr 23 | −0.0093 0.0000 −0.0177 | 0.91 | 4.379 | 11 |
| 20 | Sr 23 | −0.0129 −0.0153 −0.0000 | 0.46 | 2.465 | 11 |
| 21 | Sr 23 | −0.0129 0.0153 −0.0000 | 0.44 | 2.330 | 12 |
| 22 | Sr 25 | −0.0093 0.0000 −0.0177 | 0.81 | 3.630 | 11 |
| 23 | Sr 25 | −0.0129 −0.0153 −0.0000 | 0.83 | 3.654 | 11 |
| 24 | Sr 25 | −0.0129 0.0153 −0.0000 | 0.85 | 3.799 | 12 |
| 25 | Sr 27 | −0.0093 0.0000 −0.0177 | 0.87 | 4.551 | 11 |
| 26 | Sr 27 | −0.0129 −0.0153 −0.0000 | 0.96 | 3.900 | 11 |
| 27 | Sr 27 | −0.0129 0.0153 −0.0000 | 0.74 | 4.009 | 11 |
| 28 | Cl 1 | 0.0093 0.0000 0.0177 | 0.59 | 3.013 | 12 |
| 29 | Cl 1 | 0.0129 0.0153 0.0000 | 0.48 | 2.067 | 11 |
| 30 | Cl 1 | 0.0129 −0.0153 0.0000 | 0.44 | 2.333 | 11 |
| 31 | Cl 3 | 0.0093 0.0000 0.0177 | 0.77 | 3.557 | 12 |
| 32 | Cl 3 | 0.0129 0.0153 0.0000 | 0.33 | 1.486 | 11 |
| 33 | Cl 3 | 0.0129 −0.0153 0.0000 | 0.60 | 2.508 | 12 |
| 34 | Ge 9 | 0.0093 0.0000 0.0177 | 0.94 | 4.169 | 11 |
| 35 | Ge 9 | 0.0129 0.0153 0.0000 | 1.20 | 4.903 | 11 |
| 36 | Ge 9 | 0.0129 −0.0153 0.0000 | 0.80 | 3.880 | 11 |
| 37 | Ge 13 | 0.0093 0.0000 0.0177 | 1.07 | 4.203 | 11 |
| 38 | Ge 13 | 0.0129 0.0153 0.0000 | 0.93 | 4.120 | 12 |
| 39 | Ge 13 | 0.0129 −0.0153 0.0000 | 1.23 | 4.728 | 10 |
| 40 | Sr 17 | 0.0093 0.0000 0.0177 | 0.84 | 4.151 | 11 |
| 41 | Sr 17 | 0.0129 0.0153 0.0000 | 0.74 | 3.907 | 11 |
| 42 | Sr 17 | 0.0129 −0.0153 0.0000 | 0.78 | 3.908 | 11 |
| 43 | Sr 21 | 0.0093 0.0000 0.0177 | 0.74 | 3.810 | 11 |
| 44 | Sr 21 | 0.0129 0.0153 0.0000 | 0.92 | 3.815 | 11 |
| 45 | Sr 21 | 0.0129 −0.0153 0.0000 | 0.78 | 4.026 | 12 |
| 46 | Sr 23 | 0.0093 0.0000 0.0177 | 0.92 | 4.374 | 11 |
| 47 | Sr 23 | 0.0129 0.0153 0.0000 | 0.60 | 2.431 | 12 |
| 48 | Sr 23 | 0.0129 −0.0153 0.0000 | 0.58 | 2.369 | 11 |
| 49 | Sr 25 | 0.0093 0.0000 0.0177 | 0.71 | 3.597 | 11 |
| 50 | Sr 25 | 0.0129 0.0153 0.0000 | 0.71 | 3.688 | 12 |
| 51 | Sr 25 | 0.0129 −0.0153 0.0000 | 0.74 | 3.801 | 11 |
| 52 | Sr 27 | 0.0093 0.0000 0.0177 | 1.04 | 4.583 | 11 |
| 53 | Sr 27 | 0.0129 0.0153 0.0000 | 0.68 | 3.903 | 11 |
| 54 | Sr 27 | 0.0129 −0.0153 0.0000 | 0.92 | 3.917 | 11 |

## The run that the report quotes

```
DAV:   5    -0.594604642344E+03   -0.23084E-02   -0.16530E-02  5464   0.366E-01    0.123E+00
DAV:   6    -0.594604443079E+03    0.19926E-03   -0.93194E-04  5184   0.133E-01    0.218E-01
DAV:   7    -0.594604333361E+03    0.10972E-03   -0.39434E-04  5600   0.586E-02    0.211E-01
DAV:   8    -0.594604334770E+03   -0.14085E-05   -0.74148E-05  4112   0.288E-02    0.917E-02
DAV:   9    -0.594604319559E+03    0.15211E-04   -0.15685E-05  4204   0.152E-02    0.242E-02
DAV:  10    -0.594604323377E+03   -0.38183E-05   -0.65624E-07  2352   0.482E-03    0.305E-03
DAV:  11    -0.594604322480E+03    0.89679E-06   -0.68901E-07  2272   0.365E-03
   1 F= -.59460432E+03 E0= -.59460432E+03  d E =-.180515E-11
```

```
  FREE ENERGIE OF THE ION-ELECTRON SYSTEM (eV)
  ---------------------------------------------------
  free  energy   TOTEN  =      -594.60432248 eV

  energy  without entropy=     -594.60432248  energy(sigma->0) =     -594.60432248
 POSITION                                       TOTAL-FORCE (eV/Angst)
 -----------------------------------------------------------------------------------
     -8.25015      2.57946     -4.93476         0.003620     -0.000399      0.005673
     -8.25015     -6.39272     -4.93476         0.001468     -0.003456      0.001966
    -14.76339     -0.51241     -3.50315        -0.000573      0.002814      0.003436
     -7.19629     -0.51241     -3.48092        -0.002003      0.001788      0.000230
    -12.29680      3.97368     -4.87000         0.000731      0.001484     -0.000554
    -12.29680     -4.99850     -4.87000         0.002992      0.001762      0.003999
     -3.67585     -1.90663     -3.39394        -0.002617     -0.002756     -0.000032
    -11.24294     -1.90663     -3.41617        -0.004493     -0.004603     -0.002554
    -11.21770      1.50254     -1.12028        -0.005694     -0.005451     -0.001416
     -3.65060      1.50254     -1.09806        -0.007106     -0.007106     -0.001964
    -15.84249     -2.98355     -7.25287         0.010317     -0.010529      0.022307
     -8.27539     -2.98355     -7.23064         0.007621     -0.007460     -0.000010
     -7.41805      4.96999     -1.09919        -0.010246      0.002052      0.020410
     -7.41805     -4.00218     -1.09919        -0.010494      0.005051     -0.005278
    -12.07504      0.48391     -7.25173         0.012468      0.006978      0.004276
     -4.50794      0.48391     -7.22950         0.011296      0.005492      0.003639
    -11.79615      4.48359     -1.93541         0.003853      0.002427     -0.003210
    -11.79615     -4.48859     -1.93541         0.015843     -0.000686      0.007102
    -15.26403     -0.00250     -6.43774        -0.006321     -0.006153      0.002393
     -7.69694     -0.00250     -6.41552        -0.004959      0.003702      0.002673
     -1.84800     -1.51718     -0.94603        -0.006605     -0.002079      0.007048
     -9.41509     -1.51718     -0.96826        -0.002582     -0.006631      0.005599
     -7.59858      5.45513     -4.17536        -0.022908      0.004686     -0.087238
     -7.60787     -3.51705     -4.19307        -0.003800     -0.000405      0.002933
     -8.09377      1.99440     -1.96851         0.002961     -0.007277     -0.000520
     -8.09377     -6.97778     -1.96851         0.004779      0.000919      0.000649
    -13.86073     -5.49644     -7.41276        -0.004587      0.013623      0.001042
    -13.86073      3.47574     -7.41276         0.000876      0.006567     -0.003137
    -11.39932      6.48049     -6.38241         0.002153     -0.001579      0.006022
    -11.39932     -2.49169     -6.38241        -0.006681      0.000279     -0.001703
     -5.63236     -1.01035     -0.93816        -0.001846      0.007256      0.003910
    -13.19945     -1.01035     -0.96039         0.002605      0.010035      0.011339
    -10.07800      2.96891     -7.38267         0.006142     -0.003972      0.000655
    -10.07800     -6.00327     -7.38267         0.002334     -0.006093     -0.005195
    -11.88522      0.96904     -4.15786         0.006535      0.001617     -0.002670
     -4.31812      0.96904     -4.13563         0.004916     -0.001897     -0.001820
 -----------------------------------------------------------------------------------
    total drift:                               -0.000592      0.009047      0.000177
```

## Frequencies at the wave vectors that the supercell holds, in THz

(0.500, 0.500, 0.500): 0.99 0.99 1.24 1.24 1.54 1.54 1.91 1.91 1.96 1.96 2.09 2.09 2.32 2.32 2.57 2.57 2.66 2.66 2.77 2.77 2.83 2.83 3.10 3.10 3.36 3.36 3.42 3.42 3.56 3.56 3.79 3.79 3.85 3.85 3.95 3.95 4.11 4.11 4.22 4.22 4.37 4.37 4.52 4.52 4.76 4.76 4.96 4.96 5.04 5.04 5.30 5.30 5.48 5.48

Further known sources of error: the phonons' missing dipole–dipole term; the cell's limited size.
